# A pull to the peak of the stress for S26: Yb4Pb3Se3N12

Its self-consistent runs, the preliminary ones and those for corrections included. Energies and band edges depend on the program, functional, cutoff and k-points. Identical rows are listed once. This build of our DFT code has its own zero of energy, so its totals and levels can't be compared with an earlier build's, and its gaps can differ too
| Program | Functional | Cutoff (eV) | Cell | Å³/atom | k-points | Energy (eV) | Pressure (GPa) | Largest force (eV/Å) |
| --- | --- | --- | --- | --- | --- | --- | --- | --- |
| Our DFT code | r2scan+rvv10 (spin) | 500 | Pb3Yb4N12Se3 | 21.642 | 13 | −134.92011 | −0.711 | 0.7713 |
| Our DFT code | r2scan+rvv10 (spin) | 500 | Pb3Yb4N12Se3 | 21.397 | 42 | −134.89699 | 0.000 | 0.0005 |
| Our DFT code | r2scan+rvv10 (spin) | 500 | Pb3Yb4N12Se3 | 21.391 | 98 | −134.90192 | 0.001 | 0.0013 |
| Our DFT code | r2scan+rvv10 (spin) | 500 | Pb3Yb4N12Se3 | 21.485 | 82 | −134.89169 | −0.177 | 0.0009 |
| Our DFT code | r2scan+rvv10 (spin) | 500 | Pb3Yb4N12Se3 | 21.700 | 82 | −134.88010 | −0.539 | 0.0003 |
| Our DFT code | r2scan+rvv10 (spin) | 500 | Pb3Yb4N12Se3 | 21.700 | 82 | −134.89030 | −0.253 | 0.0004 |
| Our DFT code | r2scan+rvv10 (spin) | 500 | Pb3Yb4N12Se3 | 21.483 | 82 | −134.88952 | −0.305 | 0.0005 |
| Our DFT code | r2scan+rvv10 (spin) | 500 | Pb3Yb4N12Se3 | 21.483 | 82 | −134.88929 | −0.174 | 0.0005 |
| Our DFT code | r2scan+rvv10 (spin) | 500 | Pb3Yb4N12Se3 | 21.483 | 82 | −134.87768 | −0.169 | 0.0003 |
| Our DFT code | r2scan+rvv10 (spin) | 500 | Pb3Yb4N12Se3 | 21.478 | 82 | −134.89170 | −0.182 | 0.0007 |
| Our DFT code | r2scan+rvv10 (spin) | 500 | Pb3Yb4N12Se3 | 21.726 | 82 | −134.77925 | −0.634 | 0.0005 |
| Our DFT code | r2scan+rvv10 (spin) | 500 | Pb3Yb4N12Se3 | 21.733 | 82 | −134.77940 | −0.661 | 0.0017 |
| Our DFT code | r2scan+rvv10 (spin) | 500 | Pb3Yb4N12Se3 | 22.043 | 82 | −134.46756 | −1.064 | 0.0007 |
| Our DFT code | r2scan+rvv10 (spin) | 500 | Pb3Yb4N12Se3 | 22.019 | 82 | −134.46809 | −1.122 | 0.0006 |
| Our DFT code | r2scan+rvv10 (spin) | 500 | Pb3Yb4N12Se3 | 22.269 | 82 | −134.06870 | −0.898 | 0.0013 |
| Our DFT code | r2scan+rvv10 (spin) | 500 | Pb3Yb4N12Se3 | 22.194 | 82 | −134.07602 | −1.093 | 0.0032 |
| Our DFT code | r2scan+rvv10 (spin) | 500 | Pb3Yb4N12Se3 | 21.880 | 82 | −134.64295 | −0.937 | 0.0003 |
| Our DFT code | r2scan+rvv10 (spin) | 500 | Pb3Yb4N12Se3 | 21.877 | 82 | −134.64301 | −0.922 | 0.0006 |
| Our DFT code | r2scan+rvv10 (spin) | 500 | Pb3Yb4N12Se3 | 22.112 | 82 | −134.26733 | −1.221 | 0.0063 |
| Our DFT code | r2scan+rvv10 (spin) | 500 | Pb3Yb4N12Se3 | 22.107 | 82 | −134.26743 | −1.215 | 0.0012 |
| Our DFT code | r2scan+rvv10 (spin) | 500 | Pb3Yb4N12Se3 | 22.064 | 82 | −134.36959 | −1.207 | 0.0017 |
| Our DFT code | r2scan+rvv10 (spin) | 500 | Pb3Yb4N12Se3 | 22.152 | 82 | −134.16836 | −1.103 | 0.0008 |
| Our DFT code | r2scan+rvv10 (spin) | 500 | Pb3Yb4N12Se3 | 22.147 | 82 | −134.16845 | −1.130 | 0.0030 |
